# Optical properties: Mn2Si3S9O, polymorph F2

The nominal charges in Mn2Si3S9O are Mn +4, Si +4, S -2 and O -2.

Optical properties of Mn2Si3S9O in polymorph F2
Structure: F2-1 (P1), 30 atoms, standing for 100% of the weight at 300 K
That share includes any other orderings that were assigned to it
Spins: collinear, with opposed sublattices, the lowest order found in this cell; U − J: Mn 1.8 eV, as calculated in VASP for this composition, chosen within the range tried to match HSE06's moment
Method: independent electrons in r²SCAN+rVV10+U, shifted by 0.84 eV to HSE06's gap
Left out: excitons, local fields (not in the ±; a field response has them), transitions that need a phonon, spin–orbit coupling in the spectrum, bands over 22 eV up, transitions within an open shell


VASP, static dielectric tensor before the shift
     E(ev)        X           Y           Z          XY          YZ          ZX
    0.000000    5.269685    4.944194    4.614006    0.035961   -0.179827    0.199963

VASP, HSE06's levels at the band edges (eV)
 spin component 2
 k-point     9 :       0.2500    0.0000   -0.2500
  band No.  band energies     occupation
    101       2.2316      1.00000
    102       2.6269      1.00000
    103       6.0079      0.00000
    104       6.1394      0.00000
 spin component 1
 k-point     7 :       0.0000    0.5000    0.5000
  band No.  band energies     occupation
    101       2.2230      1.00000
    102       2.3147      1.00000
    103       5.6902      0.00000
    104       6.0868      0.00000

Direct transitions in r²SCAN+rVV10+U, with oscillator strengths f along x, y, z
lowest: 2.335 eV at (0, 0, 0.5) in spin 2, (S p 49% and Mn d 45%) → (S p 68% and S s 20%), f = 0.0000, 0.2681, 0.0014

First and highest prominent peaks of the mean ε₂ below 13 eV
8.28 eV: 7.21, S p → Mn d 14% and S p → S p 13%

Gap within each spin, in r²SCAN+U and in HSE06, both at 500 eV on a 2×2×2 mesh plus the band edges' points, with no rVV10 (eV)
spin 1: 2.55, 3.38
spin 2: 2.29, 3.13

Highest prominent peak of the loss function below 23 eV
21.2 eV: 3.21
the last 2 eV aren't reliable (no local fields, and the bands are running out)

Colour of daylight after 10 µm (CIELAB)
after the shift: L* 100, a* 0, b* 0
with no shift: L* 92, a* 1, b* 141

Values (± is the change between k-meshes, and at least the last digit; the spectrum's two meshes share their count along a₃)
Gap in r²SCAN+rVV10+U (eV): 2.23
Gap in HSE06 (eV): 3.06 ± 0.01
Least direct gap after the shift (eV): 3.17 ± 0.01
Gap in HSE06 with r²SCAN+U's spin–orbit change (eV): 3.06 ± 0.01
Mean electronic permittivity after the shift: 4.51 ± 0.01
Most that the missing bands could add to it, by the sum rule: 0.25
Mean permittivity with no shift: 4.94
Mean index at 589 nm: 2.199 ± 0.003
Birefringence at 589 nm without local fields: 0.191 ± 0.004
Abbe number: 20 ± 1
Energy at which absorption first reaches 1 per µm (eV): 3.41 ± 0.04
Absorption 0.5 eV above the least direct gap (1/µm): 1.9 ± 0.1
Ideal solar efficiency of a 500 nm film (%): 1.6 ± 0.1
Solar limit of a perfect absorber with the same gap (%): 3.9 ± 0.1



Wall time and hardware
r²SCAN+rVV10+U, self-consistent (for the spectrum), in VASP at 600 eV, 30 atoms of F2-1 (P1), 8 k-points, 132 bands: 827 s on 16 CPU cores (AMD EPYC)
r²SCAN+rVV10+U, dielectric function at the held density (for the spectrum), in VASP at 600 eV, 30 atoms of F2-1 (P1), 8 k-points, 304 bands: 558 s on 16 CPU cores (AMD EPYC)
r²SCAN+rVV10+U, dielectric function at the held density (for the spectrum), in VASP at 600 eV, 30 atoms of F2-1 (P1), 14 k-points, 304 bands: 829 s on 16 CPU cores (AMD EPYC)
r²SCAN+rVV10+U, dipoles at single k-points at the held density (for the spectrum), in VASP at 600 eV, 30 atoms of F2-1 (P1), 4 k-points, 144 bands: 243 s on 16 CPU cores (AMD EPYC)
r²SCAN+U, self-consistent (for HSE06's gap), in VASP at 500 eV, 30 atoms of F2-1 (P1), 8 k-points, 130 bands: 226 s on 16 CPU cores (AMD EPYC)
r²SCAN+U, continued with the band edges' points (for HSE06's gap), in VASP at 500 eV, 30 atoms of F2-1 (P1), 9 k-points, 130 bands: 171 s on 16 CPU cores (AMD EPYC)
HSE06, self-consistent from converged r²SCAN+U orbitals (for HSE06's gap), in VASP at 500 eV, 30 atoms of F2-1 (P1), 9 k-points, 128 bands: 1819 s on 16 CPU cores (AMD EPYC)
r²SCAN+U, self-consistent (for the error bar of HSE06's gap), in VASP at 500 eV, 30 atoms of F2-1 (P1), 2 k-points, 130 bands: 139 s on 16 CPU cores (Intel(R) Xeon(R) Processor)
r²SCAN+U, continued with the band edges' points (for the error bar of HSE06's gap), in VASP at 500 eV, 30 atoms of F2-1 (P1), 4 k-points, 130 bands: 150 s on 16 CPU cores (Intel(R) Xeon(R) Processor)
HSE06, self-consistent from converged r²SCAN+U orbitals (for the error bar of HSE06's gap), in VASP at 500 eV, 30 atoms of F2-1 (P1), 4 k-points, 128 bands: 344 s on 16 CPU cores (Intel(R) Xeon(R) Processor)
r²SCAN+U, self-consistent (for the spin–orbit change), in VASP at 500 eV, 30 atoms of F2-1 (P1), 4 k-points, 130 bands: 257 s on 16 CPU cores (AMD EPYC)
r²SCAN+U, continued with the band edges' points (for the spin–orbit change), in VASP at 500 eV, 30 atoms of F2-1 (P1), 5 k-points, 132 bands: 162 s on 16 CPU cores (AMD EPYC)
Rough PBE+U steps, only to start the orbitals of spinors (for the spin–orbit change), in VASP at 500 eV, 30 atoms of F2-1 (P1), 4 k-points, 260 bands: 180 s on 16 CPU cores (AMD EPYC)
r²SCAN+U with spin–orbit coupling, self-consistent (for the spin–orbit change), in VASP at 500 eV, 30 atoms of F2-1 (P1), 4 k-points, 260 bands: 1138 s on 16 CPU cores (AMD EPYC)
r²SCAN+U with spin–orbit coupling, continued with the band edges' points (for the spin–orbit change), in VASP at 500 eV, 30 atoms of F2-1 (P1), 5 k-points, 260 bands: 427 s on 16 CPU cores (AMD EPYC)

Further known sources of error: the limited number of empty bands.
